# Thermal expansion and heat capacity: Zr5Po4F12, polymorph S8

The nominal charges in Zr5Po4F12 are Zr +4, Po -2 and F -1.

Thermal expansion and heat capacity of polymorph S8, from harmonic phonons in PET-MAD
| At 300 K | Value | Error bar | The bar covers |
| --- | --- | --- | --- |
| Volume expansion, first order (10⁻⁶/K) | 31.9 | ±4.2 | supercell, mesh and strain; the two theories |
| Volume expansion, quasi-harmonic over volume (10⁻⁶/K) | 29.9 | ±2.3 | the two theories; the fit's range |
| Grüneisen parameter, αBV/Cv | 0.77 | ±0.09 | supercell, mesh and strain; the two theories |
| Cp (J/(K mol of atoms)) | 21.98 | ±0.11 | supercell, mesh and strain; the expansion's bar |
| Vibrational entropy (J/(K mol of atoms)) | 29.22 | ±0.03 | supercell, mesh and strain |
| Static bulk modulus (GPa) | 43.1 | ±0.6 | supercell, mesh and strain |
| Bulk modulus, quasi-harmonic over volume (GPa) | 41.9 | ±0.9 | the fit's range |
| Cp (J/(g K)) | 0.304 | ±0.002 | supercell, mesh and strain; the expansion's bar |
| Debye temperature of the hot limit, from the mean square frequency (K) | 524 | not calculated | nothing |

Linear expansion of S8 at 300 K, to first order (10⁻⁶/K)
| Run | Along a | Along b | Along c | Least principal value | Middle | Greatest |
| --- | --- | --- | --- | --- | --- | --- |
| Main | 5.1 | 12.2 | 20.0 | −22.3 | 7.2 | 47.0 |
| Repeated with other settings | 5.3 | 14.2 | 12.4 | −1.7 | 12.1 | 17.8 |

Against temperature
| T (K) | Volume expansion, first order (10⁻⁶/K) | Volume expansion, quasi-harmonic over volume (10⁻⁶/K) | Cp, first order (J/(g K)) | Bulk modulus, quasi-harmonic over volume (GPa) |
| --- | --- | --- | --- | --- |
| 100 | 18.2 | 15.8 | 0.170 | 43.0 |
| 200 | 27.7 | 25.4 | 0.264 | 42.5 |
| 300 | 31.9 | 29.9 | 0.304 | 41.9 |
| 400 | 33.7 | 32.1 | 0.322 | 41.3 |
| 600 | 35.3 | 34.5 | 0.339 | 40.1 |

Sources of the error bar on the first-order volume expansion of S8, added in quadrature
| Source | Arithmetic | Change (10⁻⁶/K) |
| --- | --- | --- |
| supercell, mesh and strain | 28.15 − 31.86 | −3.71 |
| the two theories | 29.87 − 31.86 | −1.99 |

Limits and warnings
No bar covers anharmonicity beyond the quasi-harmonic level or the functional's error.
For these phonons DFT's structure of S8 was relaxed afresh in PET-MAD, which changed it by 1.4% in volume and up to 0.35 Å in an atom's place. The phonons are those of the result, which can differ from the search's structure too.
No separate long-range electric term is added to the phonons, so the splitting of longitudinal from transverse optical modes is missing at Γ and rough near it.
Values above room temperature assume that the phase survives.

Potential
The potential here is PET-MAD (pet-mad-s v1.6.0), an open one that learned r²SCAN and covers these elements. It has no spin–orbit coupling, and no bar covers that. Po is given a mass of 208.98, and the heat and damage of radioactive decay are left out.

Wall time and hardware
The relaxation and the phonons at rest, under strain and at each volume, with their tests, in PET-MAD, for S8 (42 atoms in the cell): 1,901 s on 60 CPU cores, of which the potential used 20.


